# Adsorption by DFT for S3: TlPPo3

Its self-consistent runs, the preliminary ones and those for corrections included. Energies and band edges depend on the cutoff and k-points, and different programs and functionals share no zero. A gap that is reported also takes in k-points off these meshes. More runs aren't shown, and the results use them
| Program | Functional | Cutoff (eV) | Cell | Å³/atom | k-points | Energy (eV) | Band edges on its mesh (eV) | Pressure (GPa) | Largest force (eV/Å) |
| --- | --- | --- | --- | --- | --- | --- | --- | --- | --- |
| Our DFT code | r2scan+rvv10 | 500 | Tl8P8Po24 | 34.842 | 5 | −503358.27512 |  | −0.129 | 0.3019 |
| Our DFT code | r2scan+rvv10 | 500 | Tl8Po24P8 | 59.048 | 10 | −503355.86086 |  | 0.002 | 0.1762 |
| Our DFT code | r2scan+rvv10 | 500 | Tl8Po24P8 | 59.048 | 10 | −503355.86965 |  | −0.002 | 0.1732 |
| Our DFT code | r2scan+rvv10 | 500 | Tl8Po24P8 | 59.048 | 10 | −503355.87915 |  | 0.047 | 0.1515 |
| Our DFT code | r2scan+rvv10 | 500 | Tl8Po24P8 | 59.048 | 4 | −503354.49573 |  | 0.092 | 0.2800 |
| Our DFT code | r2scan+rvv10 | 500 | Tl8Po24P8 | 59.048 | 4 | −503354.49679 |  | 0.042 | 0.2522 |
| Our DFT code | r2scan+rvv10 | 500 | Tl8Po24P8 | 59.048 | 6 | −503356.07973 |  | 0.082 | 0.4056 |
| Our DFT code | r2scan+rvv10 | 500 | Tl8Po24P8 | 59.048 | 6 | −503356.08664 |  | 0.030 | 0.4252 |
| Our DFT code | r2scan+rvv10 | 500 | Tl8Po24P8 | 59.048 | 11 | −503355.83024 |  | 0.053 | 0.3162 |
| Our DFT code | r2scan+rvv10 | 500 | Tl8Po24P8 | 59.048 | 6 | −503356.11323 |  | −0.013 | 0.3959 |
| Our DFT code | r2scan+rvv10 | 500 | Tl8Po24P8 | 59.048 | 11 | −503355.81088 |  | −0.039 | 0.3091 |
| Our DFT code | r2scan+rvv10 | 500 | Tl8Po24P8 | 59.048 | 6 | −503356.05926 |  | −0.023 | 0.3853 |
| Our DFT code | r2scan+rvv10 | 500 | O1H2 | 650.000 | 1 | −599.93122 | −7.5152 −0.2824 | −0.000 | 0.0027 |
| Our DFT code | r2scan+rvv10 | 500 | H2 | 975.000 | 1 | −31.80139 | −10.7587 0.1264 | 0.000 | 0.0089 |

Further known sources of error: the slab's atoms that were held still.
